# A search for the whole electrode reaction for S1: Zn3Ag2As2O9

Its self-consistent runs, the preliminary ones and those for corrections included. Energies and band edges depend on the cutoff and k-points, and different programs and functionals share no zero
| Program | Functional | Cutoff (eV) | Cell | Å³/atom | k-points | Energy (eV) | Pressure (GPa) | Largest force (eV/Å) |
| --- | --- | --- | --- | --- | --- | --- | --- | --- |
| VASP | r2scan+rvv10 (spin) | 500 | Ag6As2O8 | 14.515 | 4 | −199.39619 |  | 0.0797 |
| VASP | r2scan+rvv10 | 600 | Ag6As2O8 | 14.196 | 4 | −199.52522 | 0.134 | 0.0047 |
| VASP | r2scan+rvv10 | 600 | Ag6As2O8 | 14.210 | 6 | −199.52574 | 0.003 | 0.0017 |
| VASP | r2scan+rvv10 (spin) | 500 | Ag6As2O8 | 14.210 | 8 | −199.41858 |  | 0.0093 |
| VASP | r2scan+rvv10 | 500 | Ag6As2O8 | 14.210 | 8 | −199.41859 |  | 0.0124 |
| VASP | r2scan+rvv10 (spin) | 500 | Ag6As2O8 | 14.210 | 12 | −199.41859 |  | 0.0127 |
| VASP | r2scan+rvv10 (spin) | 500 | Ag12As4O16 | 14.210 | 6 | −398.84770 |  | 0.0114 |
| VASP | r2scan+rvv10 | 600 | Ag6As2O8 | 14.210 | 19 | −199.52920 | −0.017 | 0.0197 |
| VASP | r2scan+rvv10 (spin) | 500 | Zn14As4O24 | 10.657 | 6 | −382.31754 |  | 0.1381 |
| VASP | r2scan+rvv10 | 600 | Zn14As4O24 | 10.598 | 4 | −382.26861 | 0.035 | 0.0148 |
| VASP | r2scan+rvv10 | 600 | Zn14As4O24 | 10.598 | 15 | −382.29069 | −0.012 | 0.0135 |
| VASP | r2scan+rvv10 (spin) | 500 | Zn12As8O32 | 12.396 | 6 | −481.56793 |  | 0.1801 |
| VASP | r2scan+rvv10 | 600 | Zn12As8O32 | 12.153 | 4 | −481.65934 | 0.013 | 0.0164 |
| VASP | r2scan+rvv10 | 600 | Zn12As8O32 | 12.153 | 14 | −481.66841 | 0.003 | 0.0172 |
| VASP | r2scan+rvv10 (spin) | 500 | Li6As2 | 15.905 | 10 | −59.47556 |  | 0.0270 |
| VASP | r2scan+rvv10 | 600 | Li6As2 | 15.836 | 8 | −59.46528 | −0.003 | 0.0033 |
| VASP | r2scan+rvv10 | 600 | Li6As2 | 15.836 | 24 | −59.50529 | −0.176 | 0.0012 |
| VASP | r2scan+rvv10 (spin) | 500 | Li2O1 | 7.961 | 16 | −19.90133 |  | 0.0000 |
| VASP | r2scan+rvv10 | 600 | Li2O1 | 7.968 | 10 | −19.90801 | 0.002 | 0.0000 |
| VASP | r2scan+rvv10 | 600 | Li2O1 | 7.968 | 35 | −19.90823 | 0.003 | 0.0000 |
| VASP | r2scan+rvv10 (spin) | 500 | Li2Zn2 | 14.240 | 10 | −25.86136 |  | 0.0000 |
| VASP | r2scan+rvv10 | 600 | Li2Zn2 | 14.127 | 10 | −25.86707 | −0.041 | 0.0000 |
| VASP | r2scan+rvv10 (spin) | 500 | Li2Zn2 | 14.127 | 22 | −25.86772 |  | 0.0000 |
| VASP | r2scan+rvv10 | 500 | Li2Zn2 | 14.127 | 22 | −25.86775 |  | 0.0000 |
| VASP | r2scan+rvv10 | 600 | Li2Zn2 | 14.127 | 73 | −25.89588 | −0.266 | 0.0000 |
| VASP | r2scan+rvv10 (spin) | 500 | Zn1Ag1Li2 | 15.149 | 8 | −35.94102 |  | 0.0000 |
| VASP | r2scan+rvv10 (spin) | 600 | Zn1Ag1Li2 | 14.956 | 10 | −35.99622 | 0.007 | 0.0000 |
| VASP | r2scan+rvv10 | 500 | Zn1Ag1Li2 | 14.956 | 20 | −36.03407 |  | 0.0000 |
| VASP | r2scan+rvv10 (spin) | 500 | Zn1Ag1Li2 | 14.956 | 20 | −36.03407 |  | 0.0000 |
| VASP | r2scan+rvv10 (spin) | 600 | Zn1Ag1Li2 | 14.956 | 72 | −36.05594 | −0.057 | 0.0000 |
| VASP | r2scan+rvv10 (spin) | 600 | Zn1Ag1Li2 | 14.956 | 72 | −36.05594 | −0.062 | 0.0000 |
| VASP | r2scan+rvv10 (spin) | 500 | Li16Ag10 | 16.644 | 4 | −255.78472 |  | 0.0268 |
| VASP | r2scan+rvv10 | 600 | Li16Ag10 | 16.288 | 4 | −256.07213 | 0.004 | 0.0158 |
| VASP | r2scan+rvv10 (spin) | 500 | Li16Ag10 | 16.288 | 8 | −255.66949 |  | 0.0608 |
| VASP | r2scan+rvv10 | 500 | Li16Ag10 | 16.288 | 8 | −255.66948 |  | 0.0631 |
| VASP | r2scan+rvv10 | 600 | Li16Ag10 | 16.288 | 10 | −255.95654 | 0.004 | 0.0564 |
| VASP | r2scan+rvv10 (spin) | 500 | Li16O8 | 7.962 | 12 | −159.20865 |  | 0.0279 |
| VASP | r2scan+rvv10 | 600 | Li16O8 | 7.965 | 8 | −159.26018 | −0.021 | 0.0316 |
| VASP | r2scan+rvv10 | 600 | Li16O8 | 7.965 | 27 | −159.26097 | −0.023 | 0.0314 |
| VASP | r2scan+rvv10 (spin) | 500 | Li4Zn2Ag1 | 14.985 | 8 | −52.89328 |  | 0.1145 |
| VASP | r2scan+rvv10 (spin) | 600 | Li4Zn2Ag1 | 14.867 | 16 | −53.07494 | 0.036 | 0.0012 |
| VASP | r2scan+rvv10 (spin) | 600 | Li4Zn2Ag1 | 14.867 | 16 | −53.07494 | 0.037 | 0.0012 |
| VASP | r2scan+rvv10 (spin) | 500 | Li4Zn2Ag1 | 14.867 | 32 | −53.05474 |  | 0.1110 |
| VASP | r2scan+rvv10 | 500 | Li4Zn2Ag1 | 14.867 | 32 | −53.05474 |  | 0.1116 |
| VASP | r2scan+rvv10 | 600 | Li4Zn2Ag1 | 14.867 | 58 | −53.08128 | −0.052 | 0.0928 |
| VASP | r2scan+rvv10 (spin) | 500 | Li3Zn4 | 13.921 | 8 | −47.61748 |  | 0.0573 |
| VASP | r2scan+rvv10 | 600 | Li3Zn4 | 13.824 | 16 | −47.61043 | −0.006 | 0.0029 |
| VASP | r2scan+rvv10 (spin) | 500 | Li3Zn4 | 13.824 | 35 | −47.55750 |  | 0.0866 |
| VASP | r2scan+rvv10 | 500 | Li3Zn4 | 13.824 | 35 | −47.55750 |  | 0.0867 |
| VASP | r2scan+rvv10 | 600 | Li3Zn4 | 13.824 | 58 | −47.57447 | −0.205 | 0.1068 |
| VASP | r2scan+rvv10 (spin) | 500 | Li3Zn2Ag2 | 15.093 | 18 | −67.87806 |  | 0.0454 |
| VASP | r2scan+rvv10 | 600 | Li3Zn2Ag2 | 14.957 | 25 | −67.89488 | 0.053 | 0.0041 |
| VASP | r2scan+rvv10 (spin) | 500 | Li3Zn2Ag2 | 14.957 | 69 | −67.83850 |  | 0.0864 |
| VASP | r2scan+rvv10 | 500 | Li3Zn2Ag2 | 14.957 | 69 | −67.83850 |  | 0.0869 |
| VASP | r2scan+rvv10 | 600 | Li3Zn2Ag2 | 14.957 | 134 | −67.88326 | −0.164 | 0.0513 |
| VASP | r2scan+rvv10 (spin) | 500 | Li2Zn2Ag1 | 14.680 | 23 | −44.62144 |  | 0.1157 |
| VASP | r2scan+rvv10 | 600 | Li2Zn2Ag1 | 14.549 | 33 | −44.79580 | −0.029 | 0.0063 |
| VASP | r2scan+rvv10 (spin) | 500 | Li2Zn2Ag1 | 14.549 | 95 | −44.68593 |  | 0.0627 |
| VASP | r2scan+rvv10 | 500 | Li2Zn2Ag1 | 14.549 | 95 | −44.68592 |  | 0.0672 |
| VASP | r2scan+rvv10 | 600 | Li2Zn2Ag1 | 14.549 | 185 | −44.72575 | −0.020 | 0.1043 |
| VASP | r2scan+rvv10 | 600 | Li2Zn2Ag1 | 14.539 | 185 | −44.74722 | 0.029 | 0.0023 |
| VASP | r2scan+rvv10 (spin) | 500 | Li3Zn2Ag3 | 15.261 | 8 | −86.61668 |  | 0.1465 |
| VASP | r2scan+rvv10 | 600 | Li3Zn2Ag3 | 14.994 | 10 | −86.83827 | −0.018 | 0.0141 |
| VASP | r2scan+rvv10 (spin) | 500 | Li3Zn2Ag3 | 14.994 | 28 | −86.70086 |  | 0.0373 |
| VASP | r2scan+rvv10 | 500 | Li3Zn2Ag3 | 14.994 | 28 | −86.70086 |  | 0.0371 |
| VASP | r2scan+rvv10 | 600 | Li3Zn2Ag3 | 14.994 | 58 | −86.76280 | −0.012 | 0.0449 |
